# The study of a defect for F1-1: NaTi3Al3Br4Cl18

Its self-consistent runs, the preliminary ones and those for corrections included. Energies and band edges depend on the cutoff and k-points, and different programs and functionals share no zero. A gap that is reported also takes in k-points off these meshes
| Program | Functional | Cutoff (eV) | Cell | Å³/atom | k-points | Energy (eV) | Band edges on its mesh (eV) | Pressure (GPa) | Largest force (eV/Å) |
| --- | --- | --- | --- | --- | --- | --- | --- | --- | --- |
| Our DFT code | r2scan+rvv10 | 500 | Na2Al6Ti6Br8Cl36 | 30.002 | 6 | −82653.13394 | 0.3053 3.1090 | 0.071 | 0.0363 |
| Our DFT code | r2scan+rvv10 | 500 | Na2Al6Ti6Br8Cl36 | 30.013 | 6 | −82653.13606 | 0.3072 3.1008 | 0.000 | 0.0010 |
| Our DFT code | r2scan+rvv10 | 500 | Na2Al6Ti6Br8Cl36 | 30.013 | 14 | −82653.13609 | 0.3076 3.1005 | 0.000 | 0.0010 |
| Our DFT code | r2scan (the frozen core as stored) | 500 | Na2Al6Ti6Br8Cl36 | 30.013 | 6 | −82696.36515 | 0.3092 3.0985 | 0.480 | 0.0704 |
| Our DFT code | r2scan (the frozen core as stored) | 500 | Na2Al6Ti6Br8Cl36 | 30.013 | 14 | −82696.36518 | 0.3096 3.0983 | 0.480 | 0.0704 |
| Our DFT code | r2scan (the frozen core as stored) | 500 | Na2Al6Ti6Br8Cl36 | 30.013 | 14 | −82696.36518 | 0.3096 3.0983 |  |  |
| Our DFT code | hse06 (the frozen core as stored) | 500 | Na2Al6Ti6Br8Cl36 | 30.013 | 3 | −82451.19779 | −0.1180 3.5705 |  |  |
| Our DFT code | r2scan (the frozen core as stored) | 500 | Na2Al6Ti6Br8Cl36 | 30.013 | 8 | −82696.36517 | 0.3096 3.0983 | 0.480 | 0.0704 |
| VASP | r2scan | 420 | Na2Al6Ti6Br8Cl36 | 30.013 | 8 | −548.76407 |  | 0.381 | 0.0805 |
| VASP | r2scan+rvv10 | 420 | Na2Al6Ti6Br8Cl36 | 30.013 | 8 | −536.04029 |  | −0.122 | 0.0404 |
| Our DFT code | r2scan | 500 | Na2Al6Ti6Br8Cl36 | 30.013 | 6 | −82696.41506 | 0.3153 3.1057 | 0.535 | 0.0386 |
| Our DFT code | r2scan | 500 | Na2Al6Ti6Br8Cl36 | 30.013 | 14 | −82696.41510 | 0.3158 3.1056 | 0.534 | 0.0386 |
| Our DFT code | r2scan | 500 | Na2Al6Ti6Br8Cl36 | 30.013 | 6 | −82696.41506 | 0.3153 3.1057 |  |  |
| Our DFT code | r2scan | 500 | Na2Al6Ti6Br8Cl36 | 30.013 | 7 | −82696.41507 | 0.3153 3.1058 |  |  |
| VASP | r2scan+rvv10 | 420 | Al1 | 15.904 | 120 | −6.67245 |  | −0.493 | 0.0000 |
| VASP | r2scan+rvv10 | 420 | Br4 | 33.118 | 34 | −52.22449 |  | −0.710 | 0.0383 |
| VASP | r2scan+rvv10 | 420 | Na1 | 37.656 | 56 | −3.27982 |  | −0.263 | 0.0000 |
| VASP | r2scan+rvv10 (spin) | 420 | O2 | 764.940 | 1 | −11.34130 |  | −0.025 | 1.5171 |
| VASP | r2scan+rvv10 | 420 | Ti2 | 17.303 | 120 | −25.39404 |  | −0.766 | 0.0000 |
| Our DFT code | r2scan+rvv10 (spin) | 500 | Al2Cl6 | 23.425 | 22 | −7591.51252 | 1.0678 7.1257 | −0.875 | 0.0250 |
| Our DFT code | r2scan+rvv10 | 500 | Al2Cl6 | 22.046 | 14 | −7591.54502 | 1.8415 7.6975 | −0.001 | 0.0043 |
| Our DFT code | r2scan+rvv10 | 500 | Al2Cl6 | 22.046 | 77 | −7591.54532 | 1.8414 7.6581 | −0.001 | 0.0043 |
| Our DFT code | r2scan+rvv10 (spin) | 500 | Ti8Br32 | 38.163 | 4 | −109409.64941 | −0.2507 2.7731 | −0.815 | 0.1106 |
| Our DFT code | r2scan+rvv10 | 500 | Ti8Br32 | 34.613 | 2 | −109410.04127 | 0.5987 3.5821 | −0.098 | 0.0328 |
| Our DFT code | r2scan+rvv10 | 500 | Ti8Br32 | 34.081 | 2 | −109410.05405 | 0.7453 3.7133 | −0.023 | 0.0049 |
| Our DFT code | r2scan+rvv10 | 500 | Ti8Br32 | 34.081 | 6 | −109410.05446 | 0.7453 3.7132 | −0.024 | 0.0052 |
| Our DFT code | r2scan+rvv10 (spin) | 500 | Ti2Cl8 | 27.936 | 12 | −13688.45351 | 0.4675 3.2857 | −0.759 | 0.0468 |
| Our DFT code | r2scan+rvv10 | 500 | Ti2Cl8 | 24.358 | 9 | −13688.58579 | 1.9447 4.5475 | 0.092 | 0.0185 |
| Our DFT code | r2scan+rvv10 | 500 | Ti2Cl8 | 24.429 | 12 | −13688.58602 | 1.9074 4.5486 | 0.005 | 0.0147 |
| Our DFT code | r2scan+rvv10 | 500 | Ti2Cl8 | 24.429 | 48 | −13688.58603 | 1.9074 4.5186 | 0.005 | 0.0147 |
| Our DFT code | r2scan+rvv10 (spin) | 500 | Ti2Br2Cl6 | 33.836 | 14 | −17104.36947 | −0.4733 2.7714 | −0.586 | 0.0487 |
| Our DFT code | r2scan+rvv10 | 500 | Ti2Br2Cl6 | 31.117 | 10 | −17104.44099 | 0.2209 3.4510 | −0.233 | 0.0334 |
| Our DFT code | r2scan+rvv10 | 500 | Ti2Br2Cl6 | 30.299 | 10 | −17104.44671 | 0.4399 3.6672 | −0.001 | 0.0033 |
| Our DFT code | r2scan+rvv10 | 500 | Ti2Br2Cl6 | 30.299 | 48 | −17104.44671 | 0.5113 3.6535 | −0.001 | 0.0031 |
| Our DFT code | r2scan+rvv10 (spin) | 500 | Al4O6 | 8.514 | 17 | −5587.45720 | 7.3149 14.3752 | −1.655 | 0.0150 |
| Our DFT code | r2scan+rvv10 | 500 | Al4O6 | 8.462 | 13 | −5587.45990 | 7.3978 14.5325 | −0.080 | 0.0134 |
| Our DFT code | r2scan+rvv10 | 500 | Al4O6 | 8.462 | 55 | −5587.46000 | 7.3978 14.5325 | −0.079 | 0.0134 |

Its other runs
| Program | Run | Functional | Cutoff or basis | Atoms | k-mesh | Charge | Energy (eV) | Levels round the gap (eV) |
| --- | --- | --- | --- | --- | --- | --- | --- | --- |
| VASP | supercell | pbesol | 300 eV | 116 | one point |  | −497.45348 | −0.843 −0.842 1.714 1.716 |
| VASP | supercell | pbesol | 300 eV | 116 | one point | -1 | −499.99006 | −0.251 0.076 1.563 1.576 |
| VASP | supercell | pbesol | 300 eV | 116 | one point | -1 | −498.20570 | 1.361 1.402 1.580 1.590 |
| VASP | supercell | pbesol | 300 eV | 116 | one point | -1 | −501.24509 | −0.668 −0.566 1.581 1.590 |
| VASP | supercell | pbesol | 300 eV | 116 | one point | +1 | −499.11839 | −1.260 −1.245 −1.241 1.610 |
| VASP | supercell | pbesol | 300 eV | 116 | one point | +1 | −499.16218 | −1.254 −1.232 −1.220 1.579 |
| VASP | supercell | pbesol | 300 eV | 116 | one point | +1 | −499.51135 | −0.899 −0.789 1.371 1.481 |
| VASP | supercell | pbesol | 300 eV | 116 | one point | +1 | −499.22734 | −1.282 −1.271 1.576 1.587; −1.235 −1.220 −1.198 −1.129 |
| VASP | supercell | pbesol | 300 eV | 116 | one point |  | −500.35613 | −1.121 −1.107 1.659 1.661; −1.083 −1.056 −1.031 1.659 |
| VASP | supercell | pbesol | 300 eV | 116 | one point |  | −500.36741 | −1.128 −1.089 1.660 1.669; −1.097 −1.040 −1.011 1.660 |
| VASP | supercell | pbesol | 300 eV | 116 | one point |  | −500.35900 | −1.120 −1.102 1.663 1.672; −1.084 −1.053 −1.024 1.663 |
| VASP | supercell | r2scan+rvv10 | 420 eV | 116 | one point |  | −1072.12957 | −1.163 −1.163 1.674 1.674 |
| VASP | supercell | r2scan+rvv10 | 420 eV | 116 | one point | -1 | −1072.71615 | −0.990 −0.901 1.525 1.533 |
| VASP | supercell | r2scan+rvv10 | 420 eV | 116 | one point | +1 | −1070.06431 | −1.638 −1.614 1.496 1.516; −1.557 −1.531 −1.509 −1.406 |
| VASP | supercell | r2scan+rvv10 | 420 eV | 116 | one point |  | −1071.52565 | −1.462 −1.399 1.599 1.611; −1.415 −1.342 −1.304 1.599 |
